# Ideal strength: Dy3Au4F13, polymorph S1 (part 1 of 2)

The nominal charges in Dy3Au4F13 are Dy +3, Au +1 and F -1.

## Ideal strength of Dy3Au4F13, polymorph S1

The ideal strength is the highest stress that a perfect crystal bears before it gives way. A real one fails at its flaws far sooner, but the ideal strength sets the limit, and shows which bonds go first and whether shear or tension is the easier way to fail.

The settings and the unstrained structure are those of the elastic constants: VASP with plane waves up to 600 eV and r²SCAN+rVV10, in a cell of 40 atoms with a 10×6×3 k-mesh. There is no spin polarisation or spin–orbit coupling. The 4f electrons of Dy are frozen in the core, as in the trivalent ion, so any moment of theirs, its coupling to strain and any change of valence are left out. A load is applied in steps, each to the last one's relaxed cell. One strain is imposed, and the other five and the atoms relax until those stresses match the unstrained cell's, to forces under 10 meV/Å, or 20 after eight points. A relaxation starts from a guess in the open learned potential PET-OMat, where that stays near the start. That guess could break a bond too soon, so where the stress falls by over 3% straight after its highest, the step is done again without it. A load ends once its stress has fallen by about 2% from its highest, or after twelve steps, or at a step that doesn't settle. So only the first peak is found, which may be a slip or a change of structure rather than a fracture. The first pull is across the most widely spaced planes. The shear slides the most widely spaced planes along their shortest repeat, in one sense only. The cell keeps whatever symmetry the load leaves it, so a weaker way of failing that breaks that symmetry, or needs a larger cell, would be missed. The numbers of k-points and of points in the Fourier grids stay as they were, so along a stretch the k-mesh gets finer and the grids coarser.

For each point the listings have VASP's last cycle, its energy in eV and its stress, and then the largest force. The stress is in kbar, in the order xx, yy, zz, xy, yz, zx, and is positive in compression. In the tables it is multiplied by −0.1 and resolved on the load. It is the true stress, and the strain is the engineering one. Normal stresses first have the finite basis's offset taken off, which is 0.346 GPa, with tension positive, times the unstrained volume over the cell's own. The unstrained cell keeps a stress of -0.040 -0.049 -0.038 0.000 -0.001 0.000 GPa, with tension positive and in the order xx, yy, zz, yz, xz, xy. Indices are the conventional cell's, and Cartesian directions refer to the frame that has x along a and y along b. The unstrained cell's last point was:

```
DAV:  14    -0.779046334624E+03    0.27649E-09   -0.33534E-09 17880   0.410E-04
   1 F= -.77904633E+03 E0= -.77904633E+03  d E =0.000000E+00
  in kB      -3.06432    -2.96521    -3.08209     0.00000     0.00000     0.00625
```

Gaps are followed on the k-mesh alone, whose points are in the calculated cell's reciprocal vectors, so the true one may be smaller.

The levels, in eV, are:

```
on the mesh  k = 0.0000 0.0000 0.0000  highest filled 1.8168  lowest empty 2.9863
on the mesh  k = 0.5000 0.1667 0.0000  highest filled 1.7453  lowest empty 1.8961
```

The gap is 1.8961 − 1.8168 = 0.0793 eV.

### The pull along [1 0 2]

In Cartesian axes the pull is along (0.00, 0.00, 1.00). Each step adds a strain of 4% to the last cell.

Step 1:

```
point 1
DAV:  10    -0.778798613442E+03   -0.32320E-06   -0.66485E-06 31695   0.186E-02
   1 F= -.77879861E+03 E0= -.77879861E+03  d E =0.000000E+00
  in kB       0.26393    -2.13831   -37.52144     0.00000     0.00000    -0.03216
  largest force 77.2 meV/Å
point 2
DAV:   9    -0.778801008398E+03   -0.14312E-07   -0.51079E-06 27975   0.174E-02
   1 F= -.77880101E+03 E0= -.77880101E+03  d E =0.000000E+00
  in kB      -2.85521    -2.88700   -38.95864     0.00000     0.00000     0.00634
  largest force 8.6 meV/Å
```

The last point's cell, positions and forces are:

```
  volume of cell :      543.76
      direct lattice vectors                 reciprocal lattice vectors
     4.242718531  0.000000000  0.000675161     0.235693825  0.000000000  0.025831766
    -0.000000000  6.602475125  0.000000000    -0.000000000  0.151458352  0.000000000
    -2.127412897 -0.000000000 19.410909832    -0.000008198 -0.000000000  0.051516522

 POSITION                                       TOTAL-FORCE (eV/Angst)
 -----------------------------------------------------------------------------------
      1.66727      2.07396     16.58784         0.000353     -0.001960     -0.001041
      1.67224      1.22735      2.70351         0.000619      0.002073      0.001132
      3.76809      4.59570      3.80238         0.001350     -0.000254     -0.000308
     -0.47903      5.30780     15.48918         0.000724      0.000189     -0.000210
     -1.62357      5.36260     18.77120         0.001172     -0.000886     -0.000052
     -1.62357      1.23987     18.77120         0.001172      0.000886     -0.000052
      2.62481      2.06142      0.51954         0.001413     -0.000840      0.000007
      2.62481      4.54105      0.51954         0.001413      0.000840      0.000007
      0.39620      3.30124      1.46154         0.000655      0.000000      0.001199
      0.39089      0.00000     17.82960         0.000962      0.000000     -0.000888
      3.76809      2.00677      3.80238         0.001350      0.000254     -0.000308
     -0.47903      1.29467     15.48918         0.000724     -0.000189     -0.000210
     -1.16033      0.00000     11.85616         0.006908      0.000000      0.002130
      1.73583      0.00000     14.42852        -0.000826      0.000000     -0.000650
      0.29717      1.34186      6.19564        -0.001387      0.003510     -0.002577
      0.29717      5.26061      6.19564        -0.001387     -0.003510     -0.002577
      2.34622      3.30124     14.14037        -0.000472      0.000000      0.002260
      1.67224      5.37513      2.70351         0.000619     -0.002073      0.001132
      0.29301      1.95933     13.09501        -0.001117     -0.003152      0.002806
      3.08718      3.30124      7.43700         0.006761      0.000000     -0.002831
     -0.32554      3.30124     17.56095        -0.000247      0.000000     -0.000823
      3.92268      0.00000      1.72966        -0.000554      0.000000      0.000852
      1.74022      3.30124      4.86373        -0.000954      0.000000      0.001323
      1.66727      4.52851     16.58784         0.000353      0.001960     -0.001041
      0.29301      4.64314     13.09501        -0.001117      0.003152      0.002806
      2.34996      0.00000      5.14913        -0.000516      0.000000     -0.001863
      0.28305      0.00000      4.01700         0.000046      0.000000      0.004174
      0.27896      3.30124     15.27303         0.000171      0.000000     -0.003796
      1.82078      0.00000      0.74211        -0.000352      0.000000      0.000415
      1.81496      3.30124     18.54892        -0.000373      0.000000      0.000273
     -1.71346      0.00000     16.81561         0.000767      0.000000      0.003710
      2.53429      3.30124      2.47510         0.000762      0.000000     -0.002958
      0.26538      0.00000     13.17334         0.001141      0.000000     -0.007355
      0.26946      3.30124      6.11828         0.002743      0.000000      0.006152
      2.29521      3.30124     11.88592        -0.001037      0.000000     -0.008512
      0.16743      0.00000      9.09254        -0.007248      0.000000      0.000561
      2.27821      1.64968      9.64596        -0.003213     -0.000073      0.000106
      2.27821      4.95279      9.64596        -0.003213      0.000073      0.000106
      2.29712      0.00000      7.40355        -0.001627      0.000000      0.006835
      0.16726      3.30124     10.19553        -0.006538      0.000000      0.000067
 -----------------------------------------------------------------------------------
    total drift:                               -0.026153      0.000000     -0.012808
```

Its bands cross the Fermi level, so it has no gap.

Step 2:

```
point 1
DAV:  10    -0.778127679143E+03    0.80137E-07   -0.22802E-06 24000   0.135E-02
   1 F= -.77812768E+03 E0= -.77812768E+03  d E =0.000000E+00
  in kB      -1.76423    -2.12870   -64.52434     0.00000     0.00000    -0.01210
  largest force 91.2 meV/Å
point 2
DAV:  10    -0.778131852936E+03   -0.13491E-05   -0.15002E-05 42885   0.255E-02
   1 F= -.77813185E+03 E0= -.77813185E+03  d E =0.000000E+00
  in kB      -3.00690    -2.97245   -64.77013     0.00000     0.00000     0.03524
  largest force 27.6 meV/Å
point 3
DAV:  10    -0.778130637354E+03   -0.26458E-06   -0.11714E-05 43095   0.336E-02
   1 F= -.77813064E+03 E0= -.77813064E+03  d E =0.000000E+00
  in kB      -3.20142    -2.94133   -64.27687     0.00000     0.00000     0.04091
  largest force 33.5 meV/Å
point 4
DAV:   8    -0.778131043297E+03    0.12419E-05   -0.40958E-06 29190   0.161E-02
   1 F= -.77813104E+03 E0= -.77813104E+03  d E =0.000000E+00
  in kB      -3.11789    -2.93035   -64.39291     0.00000     0.00000     0.02104
  largest force 10.7 meV/Å
point 5
DAV:  11    -0.778129289007E+03   -0.68890E-06   -0.10910E-05 34620   0.266E-02
   1 F= -.77812929E+03 E0= -.77812929E+03  d E =0.000000E+00
  in kB      -2.47466    -2.68924   -64.63953     0.00000     0.00000    -0.09467
  largest force 91.4 meV/Å
point 6
DAV:  11    -0.778131538548E+03   -0.34634E-07   -0.39226E-07 21330   0.121E-02
   1 F= -.77813154E+03 E0= -.77813154E+03  d E =0.000000E+00
  in kB      -2.86824    -2.82530   -64.45354     0.00000     0.00000    -0.01467
  largest force 16.8 meV/Å
point 7
DAV:   7    -0.778131520940E+03    0.61426E-06   -0.30550E-06 26055   0.193E-02
   1 F= -.77813152E+03 E0= -.77813152E+03  d E =0.000000E+00
  in kB      -2.95098    -2.89867   -64.44747     0.00000     0.00000    -0.01559
  largest force 6.3 meV/Å
```

The last point's cell, positions and forces are:

```
  volume of cell :      551.80
      direct lattice vectors                 reciprocal lattice vectors
     4.189280185 -0.000000000  0.001342530     0.238696544  0.000000000  0.024801316
    -0.000000000  6.524642972  0.000000000     0.000000000  0.153265091  0.000000000
    -2.097494930  0.000000000 20.187025287    -0.000015874 -0.000000000  0.049535119

 POSITION                                       TOTAL-FORCE (eV/Angst)
 -----------------------------------------------------------------------------------
      1.63999      2.04297     17.28570         0.000215     -0.000250     -0.001731
      1.64089      1.21913      2.77792         0.001018      0.000337      0.000978
      3.70655      4.54674      3.93839         0.001330      0.001326      0.001618
     -0.48300      5.24061     16.12420         0.000435     -0.001366     -0.002269
     -1.61780      5.29328     19.51780         0.000448     -0.000299     -0.000974
     -1.61780      1.23136     19.51780         0.000448      0.000299     -0.000974
      2.57374      2.03117      0.54454         0.000748     -0.000237      0.000331
      2.57374      4.49347      0.54454         0.000748      0.000237      0.000331
      0.38699      3.26232      1.53098         0.000224     -0.000000      0.001702
      0.38534      0.00000     18.53188        -0.000227     -0.000000     -0.002007
      3.70655      1.97790      3.93839         0.001330     -0.001326      0.001618
     -0.48300      1.28404     16.12420         0.000435      0.001366     -0.002269
     -1.13803      0.00000     12.35332        -0.003168     -0.000000     -0.001067
      1.69294      0.00000     15.00016        -0.000822     -0.000000     -0.003049
      0.26903      1.30752      6.40378         0.001957     -0.000204      0.003731
      0.26903      5.21712      6.40378         0.001957      0.000204      0.003731
      2.31515      3.26232     14.73604         0.000007     -0.000000     -0.004063
      1.64089      5.30552      2.77792         0.001018     -0.000337      0.000978
      0.27195      1.95488     13.65789         0.000744     -0.000110     -0.002685
      3.04635      3.26232      7.70617         0.001068     -0.000000      0.003867
     -0.34226      3.26232     18.28717         0.001694     -0.000000     -0.000721
      3.84865      0.00000      1.77441         0.002162     -0.000000      0.000149
      1.69202      3.26232      5.06234         0.000535     -0.000000      0.003412
      1.63999      4.48168     17.28570         0.000215      0.000250     -0.001731
      0.27195      4.56977     13.65789         0.000744      0.000110     -0.002685
      2.31390      0.00000      5.33075         0.000502     -0.000000      0.003359
      0.31029      0.00000      4.16625        -0.000207     -0.000000     -0.003680
      0.30973      3.26232     15.89731        -0.000194     -0.000000      0.003896
      1.73686      0.00000      0.78961         0.001324     -0.000000     -0.002693
      1.73462      3.26232     19.27376         0.001079     -0.000000      0.002748
     -1.65692      0.00000     17.53016        -0.000302     -0.000000      0.003559
      2.53306      3.26232      2.53221         0.000121     -0.000000     -0.003846
      0.24957      0.00000     13.71926         0.003452     -0.000000      0.004744
      0.24687      3.26232      6.34134         0.002888     -0.000000     -0.004201
      2.33164      3.26232     12.40703        -0.004119     -0.000000      0.004791
      0.23344      0.00000      9.35698        -0.003890     -0.000000     -0.000911
      2.32238      1.63411     10.02942        -0.003636      0.000553     -0.000229
      2.32238      4.89053     10.02942        -0.003636     -0.000553     -0.000229
      2.33281      0.00000      7.66025        -0.004236     -0.000000     -0.004178
      0.23283      3.26232     10.71107        -0.004408     -0.000000      0.000653
 -----------------------------------------------------------------------------------
    total drift:                                0.002443      0.000000      0.018675
```

Its bands cross the Fermi level, so it has no gap.

Step 3:

```
point 1
DAV:  10    -0.777182426017E+03   -0.44508E-06   -0.24120E-06 23955   0.131E-02
   1 F= -.77718243E+03 E0= -.77718243E+03  d E =0.000000E+00
  in kB      -1.77281    -1.54223   -77.29056     0.00000     0.00000    -0.03158
  largest force 140.6 meV/Å
point 2
DAV:  11    -0.777188013941E+03    0.13496E-05   -0.70552E-06 31935   0.170E-02
   1 F= -.77718801E+03 E0= -.77718801E+03  d E =0.000000E+00
  in kB      -2.89319    -3.28348   -78.12837     0.00000     0.00000    -0.00317
  largest force 34.5 meV/Å
point 3
DAV:   8    -0.777188446185E+03    0.88375E-06   -0.14113E-06 24135   0.103E-02
   1 F= -.77718845E+03 E0= -.77718845E+03  d E =0.000000E+00
  in kB      -2.98503    -2.87014   -77.89655     0.00000     0.00000     0.00640
  largest force 9.3 meV/Å
```

The last point's cell, positions and forces are:

```
  volume of cell :      559.81
      direct lattice vectors                 reciprocal lattice vectors
     4.140471503 -0.000000000  0.000795071     0.241513801  0.000000000  0.023882452
    -0.000000000  6.439732514  0.000000000     0.000000000  0.155285953  0.000000000
    -2.076102717  0.000000000 20.994806439    -0.000009146 -0.000000000  0.047629923

 POSITION                                       TOTAL-FORCE (eV/Angst)
 -----------------------------------------------------------------------------------
      1.60870      2.00740     18.00560         0.000516      0.000542      0.003116
      1.61269      1.21220      2.86388         0.000672     -0.000908     -0.003763
      3.65085      4.49403      4.09018         0.000272     -0.000360     -0.003835
     -0.49362      5.16399     16.77553         0.000526      0.000815      0.003514
     -1.58957      5.21504     20.29380         0.000690      0.000329      0.001157
     -1.58957      1.22470     20.29380         0.000690     -0.000329      0.001157
      2.55607      1.99493      0.57461         0.000485      0.000067     -0.000952
      2.55607      4.44480      0.57461         0.000485     -0.000067     -0.000952
      0.41541      3.21987      1.62731         0.000688     -0.000000     -0.002115
      0.41168      0.00000     19.24015         0.000333     -0.000000      0.001850
      3.65085      1.94571      4.09018         0.000272      0.000360     -0.003835
     -0.49362      1.27574     16.77553         0.000526     -0.000815      0.003514
     -1.16082      0.00000     12.86297         0.002552     -0.000000      0.001175
      1.64959      0.00000     15.53042         0.000966     -0.000000      0.003045
      0.24235      1.26944      6.65511        -0.000031     -0.000413     -0.001911
      0.24235      5.17029      6.65511        -0.000031      0.000413     -0.001911
      2.28567      3.21987     15.35784         0.000206     -0.000000      0.004724
      1.61269      5.22753      2.86388         0.000672      0.000908     -0.003763
      0.23988      1.95021     14.20531        -0.000301     -0.000061      0.002519
      2.97966      3.21987      7.99709         0.002692     -0.000000     -0.000512
     -0.36937      3.21987     19.05267         0.000730     -0.000000      0.001882
      3.77573      0.00000      1.81509         0.000145     -0.000000     -0.001082
      1.65383      3.21987      5.33317         0.000876     -0.000000     -0.004414
      1.60870      4.43234     18.00560         0.000516     -0.000542      0.003116
      0.23988      4.48952     14.20531        -0.000301      0.000061      0.002519
      2.28855      0.00000      5.50248         0.000235     -0.000000     -0.005014
      0.34854      0.00000      4.33533         0.001107     -0.000000      0.004806
      0.34848      3.21987     16.53036         0.000674     -0.000000     -0.003976
      1.66168      0.00000      0.85326        -0.000153     -0.000000      0.001684
      1.65654      3.21987     20.01659        -0.000142     -0.000000     -0.002462
     -1.58643      0.00000     18.27579         0.001264     -0.000000     -0.003322
      2.55646      3.21987      2.59244         0.001134     -0.000000      0.003493
      0.21687      0.00000     14.24807        -0.001670     -0.000000     -0.001730
      0.21912      3.21987      6.61330        -0.001124     -0.000000      0.000008
      2.33382      3.21987     12.93518        -0.001451     -0.000000      0.007957
      0.26161      0.00000      9.63970        -0.003940     -0.000000     -0.008397
      2.32804      1.61147     10.43012        -0.003194      0.000917      0.000756
      2.32804      4.82827     10.43012        -0.003194     -0.000917      0.000756
      2.33490      0.00000      7.92875        -0.001613     -0.000000     -0.007430
      0.26108      3.21987     11.22529        -0.002779     -0.000000      0.008629
 -----------------------------------------------------------------------------------
    total drift:                               -0.005642      0.000000     -0.043380
```

The levels, in eV, are:

```
on the mesh  k = 0.0000 0.0000 0.0000  highest filled 1.1848  lowest empty 2.3679
on the mesh  k = 0.5000 0.1667 0.0000  highest filled 1.0800  lowest empty 1.2213
```

The gap is 1.2213 − 1.1848 = 0.0365 eV.

Step 4:

```
point 1
DAV:  11    -0.776092161081E+03    0.12746E-05   -0.94051E-07 23925   0.160E-02
   1 F= -.77609216E+03 E0= -.77609216E+03  d E =0.000000E+00
  in kB      -1.43906    -1.13766   -82.15246     0.00000     0.00000    -0.14561
  largest force 157.4 meV/Å
point 2
DAV:  10    -0.776103118369E+03    0.14856E-05   -0.13689E-05 36435   0.275E-02
   1 F= -.77610312E+03 E0= -.77610312E+03  d E =0.000000E+00
  in kB      -2.84473    -3.48744   -81.04298     0.00000     0.00000    -0.00129
  largest force 43.6 meV/Å
point 3
DAV:  10    -0.776105603790E+03    0.81429E-06   -0.18744E-06 23715   0.149E-02
   1 F= -.77610560E+03 E0= -.77610560E+03  d E =0.000000E+00
  in kB      -2.89737    -2.85827   -79.97084     0.00000     0.00000    -0.00578
  largest force 17.8 meV/Å
point 4
DAV:  10    -0.776106564473E+03    0.11797E-05   -0.25568E-06 24030   0.138E-02
   1 F= -.77610656E+03 E0= -.77610656E+03  d E =0.000000E+00
  in kB      -2.83850    -2.69716   -79.36060     0.00000     0.00000    -0.01266
  largest force 12.7 meV/Å
point 5
DAV:   9    -0.776106884532E+03    0.82780E-06   -0.17145E-06 23610   0.184E-02
   1 F= -.77610688E+03 E0= -.77610688E+03  d E =0.000000E+00
  in kB      -2.87791    -2.73531   -79.55185     0.00000     0.00000     0.01012
  largest force 6.3 meV/Å
```

The last point's cell, positions and forces are:

```
  volume of cell :      569.86
      direct lattice vectors                 reciprocal lattice vectors
     4.077788221 -0.000000000 -0.002150984     0.245243187 -0.000000000  0.023143015
     0.000000000  6.400129988  0.000000000     0.000000000  0.156246827  0.000000000
    -2.060619266  0.000000000 21.836084716     0.000024158 -0.000000000  0.045798035

 POSITION                                       TOTAL-FORCE (eV/Angst)
 -----------------------------------------------------------------------------------
      1.56899      1.98892     18.78779        -0.000798      0.000517     -0.001870
      1.59549      1.20899      2.90680        -0.000152     -0.000344      0.002894
      3.60091      4.45723      4.19678         0.001113     -0.000610      0.001980
     -0.50165      5.14857     17.50356        -0.000296      0.001288     -0.004654
     -1.55998      5.17719     21.10974        -0.000017     -0.000173     -0.000447
     -1.55998      1.22294     21.10974        -0.000017      0.000173     -0.000447
      2.54031      1.98039      0.58625        -0.000207     -0.000211      0.001199
      2.54031      4.41974      0.58625        -0.000207      0.000211      0.001199
      0.45030      3.20006      1.68368        -0.000191     -0.000000      0.002031
      0.42642      0.00000     20.02784        -0.001308     -0.000000     -0.000459
      3.60091      1.94290      4.19678         0.001113      0.000610      0.001980
     -0.50165      1.25156     17.50356        -0.000296     -0.001288     -0.004654
     -1.20693      0.00000     13.35256        -0.001722     -0.000000      0.000576
      1.59042      0.00000     16.03218        -0.000583     -0.000000     -0.002956
      0.21014      1.25104      6.96303         0.001903     -0.000291      0.003909
      0.21014      5.14909      6.96303         0.001903      0.000291      0.003909
      2.22123      3.20006     16.14424         0.000215     -0.000000     -0.004204
      1.59549      5.19114      2.90680        -0.000152      0.000344      0.002894
      0.17862      1.94943     14.74026        -0.000520      0.000559     -0.000260
      2.90069      3.20006      8.34089         0.000081     -0.000000      0.002528
     -0.39479      3.20006     19.84610         0.000069     -0.000000     -0.000013
      3.71028      0.00000      1.83824         0.000730     -0.000000      0.000052
      1.61583      3.20006      5.65865         0.000426     -0.000000      0.003641
      1.56899      4.41121     18.78779        -0.000798     -0.000517     -0.001870
      0.17862      4.45070     14.74026        -0.000520     -0.000559     -0.000260
      2.24956      0.00000      5.57712        -0.000795     -0.000000      0.004317
      0.36064      0.00000      4.42315        -0.000484     -0.000000     -0.006247
      0.32398      3.20006     17.28093        -0.001927     -0.000000      0.005050
      1.62416      0.00000      0.87756         0.000169     -0.000000     -0.002433
      1.59649      3.20006     20.81289         0.000236     -0.000000      0.000825
     -1.53903      0.00000     19.06676        -0.001112     -0.000000      0.003890
      2.56284      3.20006      2.63378        -0.001544     -0.000000     -0.005024
      0.16138      0.00000     14.75685         0.000384     -0.000000     -0.001509
      0.19233      3.20006      6.94155         0.001280     -0.000000     -0.000584
      2.30626      3.20006     13.47253         0.001783     -0.000000      0.000017
      0.26518      0.00000      9.95654        -0.001955     -0.000000     -0.001875
      2.30065      1.60028     10.84528         0.001086      0.000841     -0.002012
      2.30065      4.79985     10.84528         0.001086     -0.000841     -0.002012
      2.30625      0.00000      8.21977        -0.001635     -0.000000      0.003119
      0.26690      3.20006     11.73838         0.003659     -0.000000     -0.002221
 -----------------------------------------------------------------------------------
    total drift:                               -0.001661      0.000000     -0.129508
```

The levels, in eV, are:

```
on the mesh  k = 0.0000 0.0000 0.0000  highest filled 0.9263  lowest empty 2.1614
on the mesh  k = 0.5000 0.1667 0.0000  highest filled 0.8631  lowest empty 1.0547
```

The gap is 1.0547 − 0.9263 = 0.1284 eV.

Step 5:

```
point 1
DAV:  11    -0.774722153464E+03    0.16674E-05   -0.56449E-06 31485   0.170E-02
   1 F= -.77472215E+03 E0= -.77472215E+03  d E =0.000000E+00
  in kB     -39.71646   -25.15882  -114.26580     0.00000     0.00000    -0.18613
  largest force 783.4 meV/Å
point 2
DAV:  13    -0.775020634290E+03    0.10935E-05   -0.75646E-06 34470   0.162E-02
   1 F= -.77502063E+03 E0= -.77502063E+03  d E =0.000000E+00
  in kB      -4.05662    -4.43574   -80.32298     0.00000     0.00000    -0.01405
  largest force 135.0 meV/Å
point 3
DAV:  12    -0.775093733026E+03    0.17675E-05   -0.18481E-06 25410   0.193E-02
   1 F= -.77509373E+03 E0= -.77509373E+03  d E =0.000000E+00
  in kB       0.27382    -0.09682   -71.70037     0.00000     0.00000    -0.20813
  largest force 151.4 meV/Å
point 4
DAV:  12    -0.775126036910E+03    0.17235E-05   -0.22502E-06 25155   0.119E-02
   1 F= -.77512604E+03 E0= -.77512604E+03  d E =0.000000E+00
  in kB       0.79974     0.87140   -67.43117     0.00000     0.00000    -0.35795
  largest force 116.6 meV/Å
point 5
DAV:  13    -0.775191370323E+03   -0.75286E-06   -0.21684E-06 24030   0.118E-02
   1 F= -.77519137E+03 E0= -.77519137E+03  d E =0.000000E+00
  in kB      -2.76077    -0.87828   -62.58139     0.00000     0.00000    -0.50451
  largest force 200.3 meV/Å
point 6
DAV:  14    -0.775262257751E+03    0.32836E-06   -0.25229E-06 25260   0.107E-02
   1 F= -.77526226E+03 E0= -.77526226E+03  d E =0.000000E+00
  in kB      -6.86196    -3.71595   -54.46041     0.00000     0.00000     0.09634
  largest force 335.3 meV/Å
point 7
DAV:  17    -0.775272304829E+03   -0.37842E-07   -0.34607E-07 21480   0.536E-03
   1 F= -.77527230E+03 E0= -.77527230E+03  d E =0.000000E+00
  in kB      -9.15323    -6.28577   -51.76173     0.00000     0.00000     0.52316
  largest force 377.6 meV/Å
point 8
DAV:  15    -0.775326268517E+03    0.19970E-05   -0.72646E-07 23025   0.909E-03
   1 F= -.77532627E+03 E0= -.77532627E+03  d E =0.000000E+00
  in kB       0.57159    -4.51135   -41.45368     0.00000     0.00000    -0.41217
  largest force 476.4 meV/Å
point 9
DAV:  13    -0.775396962744E+03   -0.46661E-06   -0.36032E-06 26715   0.141E-02
   1 F= -.77539696E+03 E0= -.77539696E+03  d E =0.000000E+00
  in kB      -0.02373    -2.04709   -44.68567     0.00000     0.00000    -0.21841
  largest force 284.2 meV/Å
point 10
DAV:  16    -0.775440761008E+03    0.17277E-05   -0.86132E-07 21885   0.826E-03
   1 F= -.77544076E+03 E0= -.77544076E+03  d E =0.000000E+00
  in kB      -2.86681     0.81617   -40.23677     0.00000     0.00000     0.06440
  largest force 494.6 meV/Å
point 11
DAV:  15    -0.775544697807E+03   -0.56221E-06   -0.82396E-06 34890   0.168E-02
   1 F= -.77554470E+03 E0= -.77554470E+03  d E =0.000000E+00
  in kB      -5.83098     0.19356   -34.03401     0.00000     0.00000    -0.47527
  largest force 493.9 meV/Å
point 12
DAV:  13    -0.775585599839E+03   -0.12441E-05   -0.94992E-06 37740   0.241E-02
   1 F= -.77558560E+03 E0= -.77558560E+03  d E =0.000000E+00
  in kB      -2.51035     0.01350   -29.69127     0.00000     0.00000     0.25676
  largest force 712.2 meV/Å
point 13
DAV:  12    -0.775608520329E+03   -0.14236E-05   -0.89144E-06 36060   0.269E-02
   1 F= -.77560852E+03 E0= -.77560852E+03  d E =0.000000E+00
  in kB      -0.66718    -2.96359   -25.17619     0.00000     0.00000    -0.82670
  largest force 537.3 meV/Å
point 14
DAV:  69    -0.775623770707E+03   -0.19887E-05   -0.55288E-07 18015   0.265E-03
   1 F= -.77562377E+03 E0= -.77562377E+03  d E =0.000000E+00
  in kB      -2.01176    -2.46377   -24.37210     0.00000     0.00000     0.09313
  largest force 622.3 meV/Å
point 15
DAV:  20    -0.775623776243E+03   -0.55048E-06   -0.68982E-07 21105   0.604E-03
   1 F= -.77562378E+03 E0= -.77562378E+03  d E =0.000000E+00
  in kB      -1.17951    -2.01865   -23.93447     0.00000     0.00000     0.06685
  largest force 622.4 meV/Å
point 16
DAV:  18    -0.775760803553E+03   -0.28215E-06   -0.11030E-06 21165   0.958E-03
   1 F= -.77576080E+03 E0= -.77576080E+03  d E =0.000000E+00
  in kB      -2.97399    -2.37702   -27.73088     0.00000     0.00000    -0.37229
  largest force 171.0 meV/Å
point 17
DAV:  56    -0.775834332615E+03    0.79190E-06   -0.35276E-06 27555   0.123E-02
   1 F= -.77583433E+03 E0= -.77583433E+03  d E =0.000000E+00
  in kB       2.68768     3.30862   -24.42462     0.00000     0.00000    -0.12673
  largest force 226.9 meV/Å
point 18
DAV:  22    -0.775880046709E+03    0.13234E-06   -0.12449E-05 24165   0.124E-02
   1 F= -.77588005E+03 E0= -.77588005E+03  d E =0.000000E+00
  in kB      -7.56275    -5.28843   -35.95093     0.00000     0.00000    -0.97313
  largest force 191.7 meV/Å
point 19
DAV:  26    -0.775957131950E+03    0.19034E-05   -0.74756E-07 20175   0.526E-03
   1 F= -.77595713E+03 E0= -.77595713E+03  d E =0.000000E+00
  in kB      -8.36418    -5.69103   -35.87740     0.00000     0.00000    -1.25870
  largest force 176.6 meV/Å
```

The last point's cell, positions and forces are:

```
  volume of cell :      623.62
      direct lattice vectors                 reciprocal lattice vectors
     4.151383857  0.000000000 -0.078759917     0.241391830 -0.000000000  0.026792147
     0.000000000  6.617005263  0.000000000     0.000000000  0.151125768  0.000000000
    -2.525026240 -0.000000000 22.749975893     0.000835693 -0.000000000  0.044048844

 POSITION                                       TOTAL-FORCE (eV/Angst)
 -----------------------------------------------------------------------------------
      1.04929      2.05835     19.50597         0.004265      0.041575      0.023720
      1.59371      1.26259      2.34587        -0.005753     -0.024941     -0.022377
      3.65456      4.56356      3.62266        -0.005766      0.055721     -0.124248
     -1.06005      5.35048     18.31135        -0.002327     -0.021264     -0.003844
     -2.11754      5.37858     21.74079         0.022724     -0.000738      0.092857
     -2.11754      1.23843     21.74079         0.022724      0.000738      0.092857
      2.51749      2.06514      0.15547         0.001172      0.016812      0.010165
      2.51749      4.55186      0.15547         0.001172     -0.016812      0.010165
      0.36610      3.30850      1.20360         0.001541      0.000000     -0.065165
     -0.15859      0.00000     20.72826        -0.022996      0.000000     -0.015287
      3.65456      2.05345      3.62266        -0.005766     -0.055721     -0.124248
     -1.06005      1.26653     18.31135        -0.002327      0.021264     -0.003844
      2.34794      0.00000     14.30887         0.033122      0.000000      0.040073
      1.01061      0.00000     17.05576         0.010587      0.000000     -0.176285
     -0.47345      1.36025      7.81964        -0.034193     -0.070932      0.131152
     -0.47345      5.25675      7.81964        -0.034193      0.070932      0.131152
      1.61580      3.30850     17.14921         0.016107      0.000000      0.049554
      1.59371      5.35442      2.34587        -0.005753      0.024941     -0.022377
     -0.41858      1.96774     15.72446         0.000143     -0.003081      0.069995
      2.30574      3.30850      9.16321         0.002968      0.000000      0.098421
     -0.88018      3.30850     20.51814         0.004467      0.000000     -0.057762
      3.77458      0.00000      1.35189         0.016812      0.000000     -0.161756
      0.92789      3.30850      6.55219        -0.012399      0.000000      0.078973
      1.04929      4.55866     19.50597         0.004265     -0.041575      0.023720
     -0.41858      4.64926     15.72446         0.000143      0.003081      0.069995
      2.14581      0.00000      4.66083        -0.053598      0.000000     -0.011491
      0.18095      0.00000      3.68276        -0.015341      0.000000      0.055461
     -0.35600      3.30850     18.16488         0.048096      0.000000      0.005327
      1.70132      0.00000      0.38774        -0.029291      0.000000     -0.167769
      1.22903      3.30850     21.44733        -0.031776      0.000000     -0.048312
      1.94026      0.00000     19.67023        -0.042639      0.000000     -0.042176
      2.52731      3.30850      2.13320         0.040171      0.000000      0.079544
     -0.44324      0.00000     15.79380        -0.024161      0.000000     -0.062670
     -0.47877      3.30850      7.83493        -0.033943      0.000000      0.092614
     -0.88293      3.30850     13.94629        -0.022827      0.000000     -0.074386
      1.14751      0.00000     11.26458         0.053596      0.000000      0.049657
     -0.93196      1.66377     11.73819        -0.002086      0.005776      0.017188
     -0.93196      4.95323     11.73819        -0.002086     -0.005776      0.017188
     -0.94659      0.00000      9.56805         0.022626      0.000000     -0.057200
      1.15342      3.30850     12.17497         0.082523      0.000000      0.001418
 -----------------------------------------------------------------------------------
    total drift:                                0.019955      0.000000      0.269443
```
